# Charges and bonding: Sr6Eu3Mn2CoCl24, polymorph F1

The nominal charges in Sr6Eu3Mn2CoCl24 are Sr +2, Eu +2, Mn +2, Co +2 and Cl -1.

Charges and bonding of Sr6Eu3Mn2CoCl24 in polymorph F1
Orderings: F1-161 (P1), 36 atoms, standing for 64% of the weight at 300 K; F1-1 (P1), 36 atoms, standing for 22% of the weight at 300 K
Each share includes any other orderings that were assigned to it
Spins: parallel, as relaxed; U − J: Mn 3 eV, Co 3 eV, Eu 4.1 eV, as calculated in VASP for this composition (for Mn and Co chosen within the range tried to match half of HSE06's gap; for Eu chosen within the range tried to match HSE06's gap)
Method: Bader basins of the density in r²SCAN+U with rVV10, by critic2
Means are weighted over the orderings

Bader charges (e) and basin volumes (Å³), as each element's mean (± is the change with lighter settings and to HSE06, and at least 0.01)
Sr: +1.65 ± 0.01, nominal charge +2, volume 18.7
Eu: +1.59 ± 0.01, nominal charge +2, volume 20.0
Mn: +1.48 ± 0.02, nominal charge +2, volume 11.7
Co: +1.27 ± 0.02, nominal charge +2, volume 12.1
Cl: -0.79 ± 0.01, nominal charge -1, volume 30.6, sites from -0.82 to -0.71
Nominal charges are assumed with the formula, for every polymorph alike, and need not be this structure's oxidation states

Hirshfeld charges (e), as each element's mean
Sr +0.32, Eu +0.29, Mn +0.32, Co +0.28, Cl -0.16

Least density on the line between neighbours (e/Å³), as a mean, with their mean distance and the ELF there
Co–Cl: 0.45 at 2.31 Å, ELF 0.18
Mn–Cl: 0.27 at 2.57 Å, ELF 0.19
Eu–Cl: 0.17 at 2.97 Å, ELF 0.08
Sr–Cl: 0.14 at 3.00 Å, ELF 0.07

Range of the smooth density's electrostatic energy at the nuclei, among each element's sites (eV; not core levels: no exchange, correlation or one-centre terms)
F1-161 (P1): Sr 0.60, Eu 0.07, Mn 0.10, Co 0.00, Cl 1.18
F1-1 (P1): Sr 0.58, Eu 0.28, Mn 0.22, Co 0.00, Cl 1.04

Moments of 0.1 μB or more, in spheres, in F1-161 (P1) (radii Mn 1.12 Å, Co 1.04 Å, Eu 1.30 Å; the spin outside is missed, so projected moments can be larger)
Eu +6.91, +6.91, +6.91; Mn +4.53, +4.52; Co +2.66

Wall time and hardware
r²SCAN+rVV10+U, self-consistent (for the charges), in VASP at 600 eV, 36 atoms of F1-161 (P1), 4 k-points, 225 bands: 1411 s on 60 CPU cores (AMD EPYC)
r²SCAN+rVV10+U, ELF of converged orbitals (for the charges), in VASP at 600 eV, 36 atoms of F1-161 (P1), 4 k-points, 225 bands: 12 s on 60 CPU cores (AMD EPYC)
r²SCAN+U, self-consistent (for the charges' error bars), in VASP at 500 eV, 36 atoms of F1-161 (P1), 4 k-points, 225 bands: 2107 s on 60 CPU cores (AMD EPYC)
HSE06, self-consistent from converged r²SCAN+U orbitals (for the charges' error bars), in VASP at 500 eV, 36 atoms of F1-161 (P1), 4 k-points, 195 bands: 2037 s on 60 CPU cores (AMD EPYC)
r²SCAN+rVV10+U, self-consistent (for the charges), in VASP at 600 eV, 36 atoms of F1-1 (P1), 4 k-points, 225 bands: 1125 s on 60 CPU cores (Intel(R) Xeon(R) Processor)
r²SCAN+rVV10+U, ELF of converged orbitals (for the charges), in VASP at 600 eV, 36 atoms of F1-1 (P1), 4 k-points, 225 bands: 10 s on 60 CPU cores (Intel(R) Xeon(R) Processor)
r²SCAN+U, self-consistent (for the charges' error bars), in VASP at 500 eV, 36 atoms of F1-1 (P1), 4 k-points, 225 bands: 839 s on 60 CPU cores (Intel(R) Xeon(R) Processor)
HSE06, self-consistent from converged r²SCAN+U orbitals (for the charges' error bars), in VASP at 500 eV, 36 atoms of F1-1 (P1), 4 k-points, 195 bands: 2153 s on 60 CPU cores (Intel(R) Xeon(R) Processor)
Bader basins in critic2, 36 atoms of F1-161 (P1), grid 120×144×320: 13.8 s with 16 CPU threads (AMD EPYC)
Hirshfeld charges in critic2, 36 atoms of F1-161 (P1), grid 120×144×320: 20.4 s with 16 CPU threads (AMD EPYC)
Bader basins in critic2, 36 atoms of F1-1 (P1), grid 120×144×320: 13.8 s with 16 CPU threads (Intel(R) Xeon(R) Processor)
Hirshfeld charges in critic2, 36 atoms of F1-1 (P1), grid 120×144×320: 28.1 s with 16 CPU threads (Intel(R) Xeon(R) Processor)
